# Ordering by a cluster expansion and Monte Carlo: Mg3Ga2B4O12

DFT here is VASP in r²SCAN+rVV10.

## The cells

The lattice of Mg3Ga2B4O12 (F1), in its primitive cell (Å, degrees and fractional coordinates), with the shared sites' fillings Mg 0.6, Ga 0.4
P-1; a 3.145, b 7.601, c 8.904, α 107.1, β 98.5, γ 92.0
Mg/Ga 0.500 0.500 0.500
Mg/Ga 0.305 0.168 0.132
B 0.138 0.486 0.788
O 0.041 0.429 0.624
O 0.421 0.239 0.373
O 0.795 0.946 0.107
O 0.181 0.669 0.868
Mg/Ga 0.954 0.169 0.471
B 0.827 0.832 0.203
B 0.173 0.168 0.797
O 0.118 0.096 0.635
O 0.882 0.904 0.365
O 0.806 0.644 0.140
O 0.194 0.356 0.860
Mg/Ga 0.046 0.831 0.529
B 0.862 0.514 0.212
Mg/Ga 0.695 0.832 0.868
O 0.579 0.761 0.627
O 0.959 0.571 0.376
O 0.819 0.331 0.132
O 0.205 0.054 0.893

The last line of VASP's OSZICAR on the fine mesh, in eV for the primitive cell
F1-1, 21 atoms: 1 F= -.18810978E+03 E0= -.18810978E+03  d E =-.115253E-21
O2, 42 atoms: 1 F= -.37600790E+03 E0= -.37600790E+03  d E =-.306201E-20
O3, 42 atoms: 1 F= -.37600654E+03 E0= -.37600654E+03  d E =-.651653E-21
O4, 42 atoms: 1 F= -.37599254E+03 E0= -.37599254E+03  d E =-.206623E-15
O5, 42 atoms: 1 F= -.37599188E+03 E0= -.37599188E+03  d E =-.403069E-19
O6, 42 atoms: 1 F= -.37594718E+03 E0= -.37594718E+03  d E =-.111123E-19
O7, 42 atoms: 1 F= -.37594449E+03 E0= -.37594449E+03  d E =-.133607E-19
O8, 42 atoms: 1 F= -.37581498E+03 E0= -.37581498E+03  d E =-.152969E-14
O9, 42 atoms: 1 F= -.37581168E+03 E0= -.37581168E+03  d E =-.388721E-22
O10, 42 atoms: 1 F= -.37579208E+03 E0= -.37579208E+03  d E =-.168914E-23
O11, 42 atoms: 1 F= -.37572282E+03 E0= -.37572282E+03  d E =-.691779E-27
O12, 42 atoms: 1 F= -.37568198E+03 E0= -.37568198E+03  d E =-.307032E-12
O13, 42 atoms: 1 F= -.37561136E+03 E0= -.37561136E+03  d E =-.245098E-21
F1-SQS, 63 atoms: 1 F= -.56286707E+03 E0= -.56286707E+03  d E =-.721201E-18

Orderings in DFT, in meV per atom from the lowest. Those without an earlier name are named O with their rank
| Ordering | Atoms | Space group | Volume (Å³/atom) | Gap in r²SCAN+rVV10 (eV) | DFT | Predicted with it left out |
| --- | --- | --- | --- | --- | --- | --- |
| F1-1 | 21 | C2/m | 9.86 | 4.280 | 0.00 | 2.07 |
| O2 | 42 | P1 | 9.47 | 4.537 | 5.04 | 4.78 |
| O3 | 42 | P1 | 9.46 | 4.497 | 5.07 | 4.92 |
| O4 | 42 | P1 | 9.48 | 4.494 | 5.41 | 5.01 |
| O5 | 42 | P1 | 9.48 | 4.500 | 5.42 | 5.16 |
| O6 | 42 | P1 | 9.45 | 4.508 | 6.49 | 5.75 |
| O7 | 42 | P1 | 9.45 | 4.506 | 6.55 | 6.01 |
| O8 | 42 | P1 | 9.32 | 4.650 | 9.63 | 10.96 |
| O9 | 42 | P1 | 9.27 | 4.797 | 9.71 | 10.70 |
| O10 | 42 | P1 | 9.45 | 4.330 | 10.18 | 9.24 |
| O11 | 42 | P1 | 9.52 | 4.301 | 11.83 | 10.78 |
| O12 | 42 | P1 | 9.34 | 4.444 | 12.80 | 12.57 |
| O13 | 42 | P1 | 9.29 | 4.611 | 14.48 | 14.74 |
| F1-SQS | 63 | P1 | 9.29 | 4.121 | 23.21 | 23.63 |

## The lowest new orderings as DFT relaxed them

## Every temperature

Canonical Monte Carlo (mchammer), cooling 16 boxes of 12×6×4 cells with 1440 shared sites, for about 213 kept sweeps at each temperature. Energies are from the lowest ordering in DFT, and ± is the standard error over the boxes. Vibrations are left out. The random limit has 22.85 meV per atom (± 1.11 over refits, for its height over the lowest ordering's fitted energy), and an entropy of 0.1602 k per atom, from which the rest is integrated. Its error grows on cooling, and can take it below zero
| T (K) | Energy (meV/atom) | Heat capacity (k per shared site) | Entropy (k/atom) | Free energy (meV/atom) |
| --- | --- | --- | --- | --- |
| 40000 | 22.25 ± 0.01 | 0.001 ± 0.000 | 0.1602 | −529.79 |
| 16000 | 21.13 ± 0.02 | 0.006 ± 0.000 | 0.1596 | −198.90 |
| 9000 | 19.63 ± 0.02 | 0.019 ± 0.001 | 0.1581 | −102.97 |
| 6000 | 18.05 ± 0.02 | 0.039 ± 0.001 | 0.1555 | −62.36 |
| 4000 | 15.84 ± 0.01 | 0.073 ± 0.002 | 0.1502 | −35.93 |
| 3000 | 13.88 ± 0.01 | 0.114 ± 0.003 | 0.1436 | −23.23 |
| 2400 | 12.24 ± 0.01 | 0.148 ± 0.003 | 0.1364 | −15.97 |
| 2000 | 10.91 ± 0.01 | 0.175 ± 0.006 | 0.1293 | −11.38 |
| 1700 | 9.70 ± 0.01 | 0.211 ± 0.007 | 0.1217 | −8.13 |
| 1450 | 8.59 ± 0.01 | 0.226 ± 0.006 | 0.1134 | −5.59 |
| 1200 | 7.31 ± 0.01 | 0.256 ± 0.009 | 0.1021 | −3.25 |
| 1050 | 6.45 ± 0.01 | 0.280 ± 0.009 | 0.0932 | −1.99 |
| 900 | 5.53 ± 0.01 | 0.287 ± 0.008 | 0.0822 | −0.85 |
| 780 | 4.75 ± 0.01 | 0.319 ± 0.009 | 0.0714 | −0.05 |
| 748 | 4.54 ± 0.01 | 0.323 ± 0.010 | 0.0682 | 0.14 |
| 719 | 4.36 ± 0.01 | 0.318 ± 0.009 | 0.0653 | 0.31 |
| 680 | 4.07 ± 0.00 | 0.329 ± 0.008 | 0.0605 | 0.52 |
| 659 | 3.92 ± 0.01 | 0.330 ± 0.006 | 0.0579 | 0.63 |
| 629 | 3.71 ± 0.00 | 0.346 ± 0.012 | 0.0542 | 0.77 |
| 600 | 3.51 ± 0.00 | 0.344 ± 0.008 | 0.0504 | 0.90 |
| 569 | 3.27 ± 0.01 | 0.355 ± 0.009 | 0.0457 | 1.03 |
| 539 | 3.06 ± 0.01 | 0.332 ± 0.012 | 0.0413 | 1.15 |
| 520 | 2.92 ± 0.01 | 0.337 ± 0.010 | 0.0381 | 1.21 |
| 509 | 2.85 ± 0.01 | 0.307 ± 0.006 | 0.0366 | 1.25 |
| 479 | 2.64 ± 0.01 | 0.319 ± 0.014 | 0.0316 | 1.33 |
| 450 | 2.43 ± 0.01 | 0.304 ± 0.017 | 0.0265 | 1.41 |
| 390 | 2.07 ± 0.01 | 0.202 ± 0.017 | 0.0164 | 1.52 |
| 340 | 1.84 ± 0.01 | 0.138 ± 0.022 | 0.0089 | 1.58 |
| 300 | 1.75 ± 0.01 | 0.054 ± 0.008 | 0.0057 | 1.60 |
| 260 | 1.68 ± 0.01 | 0.028 ± 0.008 | 0.0028 | 1.62 |
| 225 | 1.64 ± 0.01 | 0.010 ± 0.003 | 0.0011 | 1.62 |
| 195 | 1.63 ± 0.00 | 0.001 ± 0.001 | 0.0002 | 1.62 |
| 170 | 1.62 ± 0.00 | 0.001 ± 0.001 | 0.0000 | 1.62 |
| 145 | 1.62 ± 0.00 | 0.000 ± 0.000 | −0.0001 | 1.62 |
| 125 | 1.62 ± 0.00 | 0.000 ± 0.000 | −0.0001 | 1.62 |
| 105 | 1.62 ± 0.00 | 0.000 ± 0.000 | −0.0001 | 1.62 |
| 90 | 1.62 ± 0.00 | 0.000 ± 0.000 | −0.0001 | 1.62 |
| 75 | 1.62 ± 0.00 | 0.000 ± 0.000 | −0.0001 | 1.62 |
| 62 | 1.62 ± 0.00 | 0.000 ± 0.000 | −0.0001 | 1.62 |
| 50 | 1.62 ± 0.00 | 0.000 ± 0.000 | −0.0001 | 1.62 |
| 40 | 1.62 ± 0.00 | 0.000 ± 0.000 | −0.0001 | 1.62 |

Order of Mg/Ga in those boxes. α is the Warren–Cowley parameter of a shell, with its number of neighbours: negative where unlike neighbours are commoner than by chance. The strongest wave's share of the occupations' variance, and the correlation beyond a quarter of the box along each axis (a root mean square), are near 0 without long-range order. Both leave out the order that comes from each element's preference for kinds of site, which the next table has, so they are also 0 in a crystal that is fully ordered in that way
| T (K) | α at 2.79 Å (0.4) | α at 2.90 Å (0.8) | α at 2.92 Å (0.8) | α at 3.15 Å (2) | α at 3.25 Å (0.4) | Strongest wave | Far along a | Far along b | Far along c |
| --- | --- | --- | --- | --- | --- | --- | --- | --- | --- |
| 40000 | −0.022 | −0.012 | −0.011 | −0.010 | 0.005 | 0.018 | 0.03 | 0.03 | 0.03 |
| 16000 | −0.051 | −0.035 | −0.037 | −0.014 | 0.022 | 0.018 | 0.03 | 0.03 | 0.03 |
| 9000 | −0.088 | −0.063 | −0.067 | −0.026 | 0.047 | 0.018 | 0.03 | 0.03 | 0.03 |
| 6000 | −0.124 | −0.100 | −0.101 | −0.023 | 0.070 | 0.018 | 0.03 | 0.03 | 0.03 |
| 4000 | −0.159 | −0.162 | −0.161 | −0.014 | 0.114 | 0.018 | 0.03 | 0.03 | 0.03 |
| 3000 | −0.162 | −0.220 | −0.224 | 0.012 | 0.151 | 0.017 | 0.03 | 0.03 | 0.03 |
| 2400 | −0.146 | −0.282 | −0.288 | 0.049 | 0.187 | 0.017 | 0.02 | 0.03 | 0.03 |
| 2000 | −0.122 | −0.337 | −0.349 | 0.093 | 0.221 | 0.016 | 0.02 | 0.02 | 0.02 |
| 1700 | −0.068 | −0.409 | −0.418 | 0.149 | 0.259 | 0.016 | 0.02 | 0.02 | 0.02 |
| 1450 | −0.004 | −0.473 | −0.482 | 0.208 | 0.296 | 0.015 | 0.02 | 0.02 | 0.02 |
| 1200 | 0.102 | −0.562 | −0.572 | 0.298 | 0.349 | 0.013 | 0.02 | 0.02 | 0.02 |
| 1050 | 0.198 | −0.631 | −0.639 | 0.371 | 0.390 | 0.012 | 0.02 | 0.02 | 0.02 |
| 900 | 0.314 | −0.710 | −0.716 | 0.464 | 0.456 | 0.010 | 0.02 | 0.02 | 0.02 |
| 780 | 0.433 | −0.782 | −0.786 | 0.554 | 0.526 | 0.009 | 0.01 | 0.01 | 0.01 |
| 748 | 0.466 | −0.802 | −0.806 | 0.580 | 0.547 | 0.008 | 0.01 | 0.01 | 0.01 |
| 719 | 0.496 | −0.819 | −0.822 | 0.604 | 0.566 | 0.008 | 0.01 | 0.01 | 0.01 |
| 680 | 0.545 | −0.847 | −0.850 | 0.642 | 0.603 | 0.007 | 0.01 | 0.01 | 0.01 |
| 659 | 0.572 | −0.862 | −0.864 | 0.662 | 0.621 | 0.006 | 0.01 | 0.01 | 0.01 |
| 629 | 0.608 | −0.882 | −0.883 | 0.691 | 0.648 | 0.006 | 0.01 | 0.01 | 0.01 |
| 600 | 0.645 | −0.902 | −0.903 | 0.720 | 0.678 | 0.005 | 0.01 | 0.01 | 0.01 |
| 569 | 0.690 | −0.925 | −0.926 | 0.754 | 0.713 | 0.005 | 0.01 | 0.01 | 0.01 |
| 539 | 0.728 | −0.945 | −0.946 | 0.784 | 0.746 | 0.004 | 0.01 | 0.01 | 0.01 |
| 520 | 0.756 | −0.959 | −0.960 | 0.806 | 0.770 | 0.004 | 0.01 | 0.01 | 0.01 |
| 509 | 0.768 | −0.966 | −0.967 | 0.816 | 0.780 | 0.004 | 0.01 | 0.01 | 0.01 |
| 479 | 0.809 | −0.987 | −0.987 | 0.848 | 0.817 | 0.003 | 0.00 | 0.00 | 0.00 |
| 450 | 0.848 | −1.007 | −1.007 | 0.879 | 0.853 | 0.002 | 0.00 | 0.00 | 0.00 |
| 390 | 0.917 | −1.042 | −1.042 | 0.934 | 0.918 | 0.001 | 0.00 | 0.00 | 0.00 |
| 340 | 0.961 | −1.064 | −1.064 | 0.969 | 0.961 | 0.001 | 0.00 | 0.00 | 0.00 |
| 300 | 0.977 | −1.072 | −1.072 | 0.982 | 0.977 | 0.000 | 0.00 | 0.00 | 0.00 |
| 260 | 0.990 | −1.078 | −1.078 | 0.992 | 0.990 | 0.000 | 0.00 | 0.00 | 0.00 |
| 225 | 0.995 | −1.081 | −1.081 | 0.996 | 0.995 | 0.000 | 0.00 | 0.00 | 0.00 |
| 195 | 0.999 | −1.083 | −1.083 | 0.999 | 0.999 | 0.000 | 0.00 | 0.00 | 0.00 |
| 170 | 1.000 | −1.083 | −1.083 | 1.000 | 1.000 | 0.000 | 0.00 | 0.00 | 0.00 |
| 145 | 1.000 | −1.083 | −1.083 | 1.000 | 1.000 | 0.000 | 0.00 | 0.00 | 0.00 |
| 125 | 1.000 | −1.083 | −1.083 | 1.000 | 1.000 | 0.000 | 0.00 | 0.00 | 0.00 |
| 105 | 1.000 | −1.083 | −1.083 | 1.000 | 1.000 | 0.000 | 0.00 | 0.00 | 0.00 |
| 90 | 1.000 | −1.083 | −1.083 | 1.000 | 1.000 | 0.000 | 0.00 | 0.00 | 0.00 |
| 75 | 1.000 | −1.083 | −1.083 | 1.000 | 1.000 | 0.000 | 0.00 | 0.00 | 0.00 |
| 62 | 1.000 | −1.083 | −1.083 | 1.000 | 1.000 | 0.000 | 0.00 | 0.00 | 0.00 |
| 50 | 1.000 | −1.083 | −1.083 | 1.000 | 1.000 | 0.000 | 0.00 | 0.00 | 0.00 |
| 40 | 1.000 | −1.083 | −1.083 | 1.000 | 1.000 | 0.000 | 0.00 | 0.00 | 0.00 |

The three sizes side by side, as 6×4×2 / 12×4×4 / 12×6×4 cells, with about 2667 / 408 / 213 kept sweeps at each temperature. A larger box whose energy stays above a smaller one's may have fallen out of equilibrium, and its entropy is then too high
| T (K) | Energy (meV/atom) | Heat capacity (k per shared site) | Strongest wave of Mg/Ga |
| --- | --- | --- | --- |
| 40000 | 22.16 / 22.27 / 22.25 | 0.00 / 0.00 / 0.00 | 0.08 / 0.03 / 0.02 |
| 16000 | 21.03 / 21.11 / 21.13 | 0.01 / 0.01 / 0.01 | 0.08 / 0.03 / 0.02 |
| 9000 | 19.55 / 19.65 / 19.63 | 0.02 / 0.02 / 0.02 | 0.08 / 0.03 / 0.02 |
| 6000 | 17.96 / 18.05 / 18.05 | 0.04 / 0.04 / 0.04 | 0.08 / 0.03 / 0.02 |
| 4000 | 15.79 / 15.82 / 15.84 | 0.07 / 0.07 / 0.07 | 0.08 / 0.03 / 0.02 |
| 3000 | 13.85 / 13.89 / 13.88 | 0.11 / 0.11 / 0.11 | 0.08 / 0.03 / 0.02 |
| 2400 | 12.23 / 12.27 / 12.24 | 0.15 / 0.14 / 0.15 | 0.08 / 0.02 / 0.02 |
| 2000 | 10.87 / 10.90 / 10.91 | 0.18 / 0.18 / 0.17 | 0.07 / 0.02 / 0.02 |
| 1700 | 9.68 / 9.72 / 9.70 | 0.20 / 0.21 / 0.21 | 0.07 / 0.02 / 0.02 |
| 1450 | 8.53 / 8.60 / 8.59 | 0.24 / 0.24 / 0.23 | 0.07 / 0.02 / 0.01 |
| 1200 | 7.27 / 7.29 / 7.31 | 0.27 / 0.27 / 0.26 | 0.06 / 0.02 / 0.01 |
| 1050 | 6.42 / 6.43 / 6.45 | 0.29 / 0.28 / 0.28 | 0.05 / 0.02 / 0.01 |
| 900 | 5.51 / 5.54 / 5.53 | 0.31 / 0.32 / 0.29 | 0.04 / 0.01 / 0.01 |
| 780 | 4.72 / 4.76 / 4.75 | 0.33 / 0.33 / 0.32 | 0.04 / 0.01 / 0.01 |
| 748 | 4.51 / 4.55 / 4.54 | 0.33 / 0.32 / 0.32 | 0.04 / 0.01 / 0.01 |
| 719 | 4.31 / 4.34 / 4.36 | 0.34 / 0.33 / 0.32 | 0.03 / 0.01 / 0.01 |
| 680 | 4.04 / 4.07 / 4.07 | 0.35 / 0.32 / 0.33 | 0.03 / 0.01 / 0.01 |
| 659 | 3.90 / 3.93 / 3.92 | 0.34 / 0.34 / 0.33 | 0.03 / 0.01 / 0.01 |
| 629 | 3.69 / 3.70 / 3.71 | 0.34 / 0.35 / 0.35 | 0.03 / 0.01 / 0.01 |
| 600 | 3.47 / 3.50 / 3.51 | 0.35 / 0.33 / 0.34 | 0.02 / 0.01 / 0.01 |
| 569 | 3.24 / 3.28 / 3.27 | 0.36 / 0.34 / 0.36 | 0.02 / 0.01 / 0.00 |
| 539 | 3.01 / 3.05 / 3.06 | 0.37 / 0.35 / 0.33 | 0.02 / 0.01 / 0.00 |
| 520 | 2.86 / 2.92 / 2.92 | 0.36 / 0.36 / 0.34 | 0.02 / 0.01 / 0.00 |
| 509 | 2.82 / 2.85 / 2.85 | 0.36 / 0.35 / 0.31 | 0.01 / 0.01 / 0.00 |
| 479 | 2.58 / 2.63 / 2.64 | 0.34 / 0.33 / 0.32 | 0.01 / 0.00 / 0.00 |
| 450 | 2.37 / 2.44 / 2.43 | 0.32 / 0.32 / 0.30 | 0.01 / 0.00 / 0.00 |
| 390 | 2.03 / 2.08 / 2.07 | 0.28 / 0.26 / 0.20 | 0.00 / 0.00 / 0.00 |
| 340 | 1.77 / 1.85 / 1.84 | 0.14 / 0.15 / 0.14 | 0.00 / 0.00 / 0.00 |
| 300 | 1.68 / 1.73 / 1.75 | 0.09 / 0.09 / 0.05 | 0.00 / 0.00 / 0.00 |
| 260 | 1.64 / 1.64 / 1.68 | 0.03 / 0.01 / 0.03 | 0.00 / 0.00 / 0.00 |
| 225 | 1.63 / 1.62 / 1.64 | 0.01 / 0.00 / 0.01 | 0.00 / 0.00 / 0.00 |
| 195 | 1.62 / 1.62 / 1.63 | 0.00 / 0.00 / 0.00 | 0.00 / 0.00 / 0.00 |
| 170 | 1.62 / 1.62 / 1.62 | 0.00 / 0.00 / 0.00 | 0.00 / 0.00 / 0.00 |
| 145 | 1.62 / 1.62 / 1.62 | 0.00 / 0.00 / 0.00 | 0.00 / 0.00 / 0.00 |
| 125 | 1.62 / 1.62 / 1.62 | 0.00 / 0.00 / 0.00 | 0.00 / 0.00 / 0.00 |
| 105 | 1.62 / 1.62 / 1.62 | 0.00 / 0.00 / 0.00 | 0.00 / 0.00 / 0.00 |
| 90 | 1.62 / 1.62 / 1.62 | 0.00 / 0.00 / 0.00 | 0.00 / 0.00 / 0.00 |
| 75 | 1.62 / 1.62 / 1.62 | 0.00 / 0.00 / 0.00 | 0.00 / 0.00 / 0.00 |
| 62 | 1.62 / 1.62 / 1.62 | 0.00 / 0.00 / 0.00 | 0.00 / 0.00 / 0.00 |
| 50 | 1.62 / 1.62 / 1.62 | 0.00 / 0.00 / 0.00 | 0.00 / 0.00 / 0.00 |
| 40 | 1.62 / 1.62 / 1.62 | 0.00 / 0.00 / 0.00 | 0.00 / 0.00 / 0.00 |
